# Powder patterns and thermal motion: PtPb3Cl10, polymorph S11

DFT here is VASP in r²SCAN+rVV10.

The nominal charges in PtPb3Cl10 are Pt +4, Pb +2 and Cl -1.

Conventional cell of polymorph S11 at 300 K, from DFT's static cell and the learned potential's expansion by zero-point and thermal motion together
| Space group | a (Å) | b | c | α (°) | β | γ |
| --- | --- | --- | --- | --- | --- | --- |
| P1 | 7.591 | 8.569 | 23.983 | 88.6 | 88.1 | 80.5 |

Its highest X-ray peaks from 2θ = 3.1° to 70°, simulated for a wavelength of 1.5406 Å and lines 0.12° wide, each given by the reflection that adds the most at its top, and how far the learned potential's own cell would shift that
| h k l | d (Å) | 2θ (°) | Peak's height (highest = 100) | Shift in 2θ (°) |
| --- | --- | --- | --- | --- |
| 1 1 2 | 5.540 | 15.99 | 100 | 0.06 |
| 1 1 −2 | 5.371 | 16.49 | 75 | 0.09 |
| 1 1 4 | 4.367 | 20.32 | 42 | 0.09 |
| 1 0 −6 | 3.481 | 25.57 | 53 | 0.15 |
| −1 2 2 | 3.312 | 26.89 | 43 | 0.11 |
| 0 3 0 | 2.817 | 31.74 | 59 | 0.22 |

Mean square displacements in S11 at 300 K, in the learned potential (Å²)
| Cl | Pt | Pb |
| --- | --- | --- |
| 0.0306 | 0.0164 | 0.0325 |

Limits and warnings
Texture, absorption, anomalous scattering and diffuse scattering are left out.
With the force constants interpolated between the supercell's own wave vectors, S11 has imaginary modes down to 0.31i THz, which are left out of any sum that meets them. At q = (−1/4, −1/8, 3/8) in the conventional cell's reciprocal axes, interpolation gives 0.31i THz, and a supercell that holds that wave vector gives 0.31 THz. So that mode is an artefact of the interpolation. False softness tends to overstate the atoms' thermal motion, and makes other values that hang on the lowest modes less sure.
In S11 46% of the rms force at 600 K isn't harmonic, so its values at that temperature and above are rough.
For Pb in S11 51% of the rms force isn't harmonic at 300 K, so that element's motion is rough from there.
No separate long-range electric term is added to the phonons, so the splitting of longitudinal from transverse optical modes is missing at Γ and rough near it.




The expansion behind the warm cell proved to hang on the size of the strains used to find it, so that cell and its lines' angles
  are rough.

Further known sources of error: the form of the fit or interpolation.